# Powder patterns and thermal motion: Tl2GaRhF6, polymorph S6

DFT here is VASP in r²SCAN+rVV10.

The nominal charges in Tl2GaRhF6 are Tl +1, Ga +1, Rh +3 and F -1.

Conventional cell of polymorph S6 at 300 K, from DFT's static cell and the learned potential's expansion by zero-point and thermal motion together
| Space group | a (Å) | b | c | α (°) | β | γ |
| --- | --- | --- | --- | --- | --- | --- |
| P-1 | 5.619 | 10.960 | 10.942 | 106.3 | 89.8 | 92.8 |

Its highest X-ray peaks from 2θ = 3.1° to 70°, simulated for a wavelength of 1.5406 Å and lines 0.12° wide, each given by the reflection that adds the most at its top, and how far the learned potential's own cell would shift that
| h k l | d (Å) | 2θ (°) | Peak's height (highest = 100) | Shift in 2θ (°) |
| --- | --- | --- | --- | --- |
| 0 2 0 | 5.253 | 16.86 | 70 | −0.01 |
| 0 3 0 | 3.502 | 25.41 | 100 | −0.02 |
| −1 1 2 | 3.432 | 25.94 | 81 | 0.04 |
| 1 2 1 | 3.316 | 26.86 | 68 | −0.13 |
| 0 1 3 | 3.072 | 29.04 | 68 | 0.05 |
| 0 3 3 | 2.187 | 41.24 | 68 | 0.05 |

Mean square displacements in S6 at 300 K, in the learned potential (Å²)
| F | Ga | Rh | Tl |
| --- | --- | --- | --- |
| 0.0242 | 0.0114 | 0.0096 | 0.0336 |

Limits and warnings
Texture, absorption, anomalous scattering and diffuse scattering are left out.
Neutrons are strongly absorbed by natural Rh, and that absorption is left out.
In S6 54% of the rms force at 600 K isn't harmonic, so its values at that temperature and above are rough.
For Tl in S6 50% of the rms force isn't harmonic at 300 K, so that element's motion is rough from there.
No separate long-range electric term is added to the phonons, so the splitting of longitudinal from transverse optical modes is missing at Γ and rough near it.
